# A search for the whole electrode reaction for F1-1: Sc2SnI8

Its self-consistent runs, the preliminary ones and those for corrections included. Energies and band edges depend on the cutoff and k-points, and different programs and functionals share no zero
| Program | Functional | Cutoff (eV) | Cell | Å³/atom | k-points | Energy (eV) | Pressure (GPa) | Largest force (eV/Å) |
| --- | --- | --- | --- | --- | --- | --- | --- | --- |
| VASP | r2scan+rvv10 (spin) | 500 | Sc2I6 | 40.857 | 4 | −184.59865 |  | 0.0376 |
| VASP | r2scan+rvv10 | 600 | Sc2I6 | 38.146 | 4 | −184.68624 | −0.011 | 0.0019 |
| VASP | r2scan+rvv10 | 600 | Sc2I6 | 38.146 | 15 | −184.68634 | −0.013 | 0.0025 |
| VASP | r2scan+rvv10 (spin) | 500 | Sn3I6 | 40.501 | 7 | −223.63138 |  | 0.0540 |
| VASP | r2scan+rvv10 | 600 | Sn3I6 | 38.609 | 6 | −223.70670 | 0.012 | 0.0159 |
| VASP | r2scan+rvv10 | 600 | Sn3I6 | 38.609 | 20 | −223.69228 | 0.030 | 0.0312 |
| VASP | r2scan+rvv10 (spin) | 500 | Sn5I10 | 43.650 | 4 | −372.75196 |  | 0.0657 |
| VASP | r2scan+rvv10 | 600 | Sn5I10 | 40.909 | 4 | −372.88663 | −0.009 | 0.0076 |
| VASP | r2scan+rvv10 | 600 | Sn5I10 | 40.909 | 8 | −372.89986 | 0.002 | 0.0093 |
| VASP | r2scan+rvv10 (spin) | 500 | Li1I1 | 26.575 | 10 | −31.13830 |  | 0.0000 |
| VASP | r2scan+rvv10 | 600 | Li1I1 | 26.802 | 8 | −31.13117 | −0.007 | 0.0000 |
| VASP | r2scan+rvv10 | 600 | Li1I1 | 26.802 | 20 | −31.14551 | −0.154 | 0.0000 |
| VASP | r2scan+rvv10 (spin) | 500 | Sc6Sn2 | 22.686 | 9 | −134.25931 |  | 0.1786 |
| VASP | r2scan+rvv10 (spin) | 600 | Sc6Sn2 | 22.603 | 12 | −134.32325 | −0.010 | 0.0189 |
| VASP | r2scan+rvv10 | 500 | Sc6Sn2 | 22.603 | 20 | −133.80925 |  | 0.0102 |
| VASP | r2scan+rvv10 (spin) | 500 | Sc6Sn2 | 22.603 | 20 | −134.24391 |  | 0.0190 |
| VASP | r2scan+rvv10 (spin) | 500 | Sc6Sn2 | 22.603 | 20 | −133.95453 |  | 0.0320 |
| VASP | r2scan+rvv10 (spin) | 500 | Sc6Sn2 | 22.603 | 36 | −133.95451 |  | 0.0310 |
| VASP | r2scan+rvv10 (spin) | 500 | Sc6Sn2 | 22.603 | 36 | −134.24388 |  | 0.0171 |
| VASP | r2scan+rvv10 (spin) | 500 | Sc6Sn2 | 22.603 | 36 | −134.24389 |  | 0.0189 |
| VASP | r2scan+rvv10 (spin) | 500 | Sc12Sn4 | 22.603 | 32 | −268.03794 |  | 0.0827 |
| VASP | r2scan+rvv10 (spin) | 500 | Sc6Sn2 | 22.603 | 28 | −134.24797 |  | 0.0131 |
| VASP | r2scan+rvv10 (spin) | 500 | Sc12Sn4 | 22.603 | 12 | −268.17789 |  | 0.1229 |
| VASP | r2scan+rvv10 (spin) | 600 | Sc6Sn2 | 22.603 | 40 | −134.31566 | −0.064 | 0.0077 |
| VASP | r2scan+rvv10 (spin) | 500 | Sc10Sn6 | 23.478 | 6 | −293.94399 |  | 0.0467 |
| VASP | r2scan+rvv10 (spin) | 600 | Sc10Sn6 | 23.201 | 9 | −294.08840 | 0.016 | 0.0004 |
| VASP | r2scan+rvv10 (spin) | 600 | Sc10Sn6 | 23.201 | 9 | −294.08839 | −0.023 | 0.0062 |
| VASP | r2scan+rvv10 (spin) | 500 | Sc10Sn6 | 23.201 | 16 | −293.93445 |  | 0.0137 |
| VASP | r2scan+rvv10 | 500 | Sc10Sn6 | 23.201 | 16 | −293.93242 |  | 0.0043 |
| VASP | r2scan+rvv10 | 600 | Sc10Sn6 | 23.201 | 20 | −294.06358 | −0.004 | 0.0082 |
